# Local structure and the atoms' vibrations: Fe5Pd4O2F14, polymorph S4

The nominal charges in Fe5Pd4O2F14 are Fe +2, Pd +2, O -2 and F -1.

Local structure and the atoms' vibrations of polymorph S4: near contacts, from the learned potential's harmonic phonons
| Pair | Contacts in the primitive cell | Mean length (Å) | Static variance (Å²) | Thermal σ² at 20 K (Å²) | At 300 K | Range of lengths (Å) | Range of σ² at 300 K |
| --- | --- | --- | --- | --- | --- | --- | --- |
| Fe–O | 4 | 1.892 | 0.0000 | 0.0024 | 0.0031 | 1.892 to 1.892 | 0.0031 to 0.0031 |
| Pd–O | 12 | 2.010 | 0.0002 | 0.0024 | 0.0032 | 1.995 to 2.031 | 0.0030 to 0.0035 |
| Fe–F | 52 | 1.928 | 0.0007 | 0.0027 | 0.0037 | 1.876 to 1.973 | 0.0029 to 0.0046 |
| Pd–F | 4 | 1.988 | 0.0000 | 0.0023 | 0.0030 | 1.988 to 1.988 | 0.0030 to 0.0030 |

The atoms' vibrations in S4, where β is the reduced partition function ratio for a nominal isotope one unit heavier than the element's mean mass
| Element | Kinetic energy at 300 K (meV) | Mean force constant (N/m) | 1000 ln β per mass unit at 300 K | At 600 K |
| --- | --- | --- | --- | --- |
| O | 56.44 | 249 | 40.18 | 10.87 |
| F | 46.45 | 125 | 14.84 | 3.93 |
| Fe | 45.31 | 307 | 4.45 | 1.16 |
| Pd | 41.62 | 250 | 1.02 | 0.26 |

Limits and warnings
The motion is harmonic, so the peaks are symmetric. These values have no error bar of their own.
For these phonons DFT's structure of S4 was relaxed afresh in the learned potential, which changed it by −0.3% in volume and up to 0.84 Å in an atom's place. The phonons are those of the result, which can differ from the search's structure too.
The potential has no spins, so magnetic order, its heat capacity and its coupling to the lattice are left out.
No separate long-range electric term is added to the phonons, so the splitting of longitudinal from transverse optical modes is missing at Γ and rough near it.

Wall time and hardware
The phonons, the pair distributions and the neutron spectra together, in the learned potential, for S4 (50 atoms in the cell): 106 s on one H100 and 20 CPU cores, both shared with up to five other calculations.


Relaxed in the learned potential, S4 has the same structure as S1 and S3, with no atom over 0.01 Å from its counterpart. So these
  values are that one structure's, and can't tell those polymorphs apart.